# Phonons of S420 in DFT: KV12Ag2Au9O36

Calculated with VASP (r²SCAN+rVV10) and phonopy.

## The displacements

| Run | Atom | Displacement (Å) | Energy above the undisplaced cell (meV) | Restoring force over displacement (eV/Å²) | Electronic steps |
| --- | --- | --- | --- | --- | --- |
| 1 | O 1 | 0.0200 −0.0000 −0.0000 | 0.82 | 4.101 | 20 |
| 2 | O 1 | 0.0092 0.0177 0.0001 | 4.23 | 21.429 | 20 |
| 3 | O 1 | 0.0001 0.0072 0.0187 | 7.43 | 37.746 | 20 |
| 4 | O 2 | 0.0200 −0.0000 −0.0000 | 5.05 | 25.020 | 20 |
| 5 | O 2 | 0.0092 0.0177 0.0001 | 4.58 | 22.190 | 20 |
| 6 | O 2 | 0.0001 0.0072 0.0187 | 3.38 | 16.424 | 25 |
| 7 | O 3 | 0.0200 −0.0000 −0.0000 | 0.98 | 5.442 | 21 |
| 8 | O 3 | 0.0092 0.0177 0.0001 | 4.17 | 21.461 | 18 |
| 9 | O 3 | 0.0001 0.0072 0.0187 | 7.37 | 37.683 | 21 |
| 10 | O 4 | 0.0200 −0.0000 −0.0000 | 2.14 | 11.063 | 20 |
| 11 | O 4 | 0.0092 0.0177 0.0001 | 4.40 | 20.947 | 20 |
| 12 | O 4 | 0.0001 0.0072 0.0187 | 2.40 | 11.391 | 20 |
| 13 | O 5 | 0.0200 −0.0000 −0.0000 | 6.12 | 29.977 | 22 |
| 14 | O 5 | 0.0092 0.0177 0.0001 | 0.55 | 3.146 | 20 |
| 15 | O 5 | 0.0001 0.0072 0.0187 | 2.04 | 10.728 | 20 |
| 16 | O 6 | 0.0200 −0.0000 −0.0000 | 2.35 | 11.833 | 20 |
| 17 | O 6 | 0.0092 0.0177 0.0001 | 1.44 | 6.703 | 20 |
| 18 | O 6 | 0.0001 0.0072 0.0187 | 2.61 | 12.273 | 25 |
| 19 | O 7 | 0.0200 −0.0000 −0.0000 | 2.09 | 10.506 | 25 |
| 20 | O 7 | 0.0092 0.0177 0.0001 | 1.41 | 8.159 | 20 |
| 21 | O 7 | 0.0001 0.0072 0.0187 | 2.16 | 11.266 | 20 |
| 22 | O 8 | 0.0200 −0.0000 −0.0000 | 5.31 | 28.673 | 24 |
| 23 | O 8 | 0.0092 0.0177 0.0001 | 2.02 | 10.217 | 21 |
| 24 | O 8 | 0.0001 0.0072 0.0187 | 3.35 | 15.399 | 20 |
| 25 | O 9 | 0.0200 −0.0000 −0.0000 | 2.28 | 11.221 | 20 |
| 26 | O 9 | 0.0092 0.0177 0.0001 | 3.84 | 20.136 | 20 |
| 27 | O 9 | 0.0001 0.0072 0.0187 | 2.48 | 12.800 | 20 |
| 28 | O 10 | 0.0200 −0.0000 −0.0000 | 0.88 | 3.693 | 20 |
| 29 | O 10 | 0.0092 0.0177 0.0001 | 4.60 | 23.268 | 20 |
| 30 | O 10 | 0.0001 0.0072 0.0187 | 8.17 | 40.202 | 20 |
| 31 | O 11 | 0.0200 −0.0000 −0.0000 | 5.39 | 28.169 | 20 |
| 32 | O 11 | 0.0092 0.0177 0.0001 | 3.38 | 17.760 | 20 |
| 33 | O 11 | 0.0001 0.0072 0.0187 | 2.97 | 14.857 | 20 |
| 34 | O 12 | 0.0200 −0.0000 −0.0000 | 0.64 | 3.505 | 20 |
| 35 | O 12 | 0.0092 0.0177 0.0001 | 4.46 | 21.915 | 20 |
| 36 | O 12 | 0.0001 0.0072 0.0187 | 8.01 | 39.172 | 20 |
| 37 | O 13 | 0.0200 −0.0000 −0.0000 | 1.04 | 5.361 | 20 |
| 38 | O 13 | 0.0092 0.0177 0.0001 | 2.90 | 15.196 | 20 |
| 39 | O 13 | 0.0001 0.0072 0.0187 | 6.42 | 32.780 | 24 |
| 40 | O 14 | 0.0200 −0.0000 −0.0000 | 5.22 | 26.063 | 20 |
| 41 | O 14 | 0.0092 0.0177 0.0001 | 3.58 | 18.294 | 20 |
| 42 | O 14 | 0.0001 0.0072 0.0187 | 3.27 | 16.684 | 20 |
| 43 | O 15 | 0.0200 −0.0000 −0.0000 | 0.36 | 3.565 | 20 |
| 44 | O 15 | 0.0092 0.0177 0.0001 | 4.07 | 23.067 | 21 |
| 45 | O 15 | 0.0001 0.0072 0.0187 | 8.33 | 43.826 | 30 |
| 46 | O 16 | 0.0200 −0.0000 −0.0000 | 2.21 | 11.098 | 21 |
| 47 | O 16 | 0.0092 0.0177 0.0001 | 4.58 | 22.581 | 21 |
| 48 | O 16 | 0.0001 0.0072 0.0187 | 2.18 | 11.005 | 20 |
| 49 | O 17 | 0.0200 −0.0000 −0.0000 | 5.29 | 26.206 | 40 |
| 50 | O 17 | 0.0092 0.0177 0.0001 | 1.77 | 9.348 | 20 |
| 51 | O 17 | 0.0001 0.0072 0.0187 | 2.90 | 14.579 | 20 |
| 52 | O 18 | 0.0200 −0.0000 −0.0000 | 2.46 | 11.415 | 28 |
| 53 | O 18 | 0.0092 0.0177 0.0001 | 1.61 | 7.513 | 20 |
| 54 | O 18 | 0.0001 0.0072 0.0187 | 2.49 | 11.421 | 19 |
| 55 | O 19 | 0.0200 −0.0000 −0.0000 | 2.44 | 12.601 | 26 |
| 56 | O 19 | 0.0092 0.0177 0.0001 | 1.15 | 5.747 | 21 |
| 57 | O 19 | 0.0001 0.0072 0.0187 | 2.41 | 11.587 | 25 |
| 58 | O 20 | 0.0200 −0.0000 −0.0000 | 5.79 | 29.486 | 18 |
| 59 | O 20 | 0.0092 0.0177 0.0001 | 2.13 | 10.770 | 20 |
| 60 | O 20 | 0.0001 0.0072 0.0187 | 2.95 | 14.550 | 40 |
| 61 | O 21 | 0.0200 −0.0000 −0.0000 | 2.18 | 11.274 | 21 |
| 62 | O 21 | 0.0092 0.0177 0.0001 | 4.94 | 25.093 | 20 |
| 63 | O 21 | 0.0001 0.0072 0.0187 | 2.02 | 10.792 | 20 |
| 64 | O 22 | 0.0200 −0.0000 −0.0000 | 1.35 | 5.384 | 28 |
| 65 | O 22 | 0.0092 0.0177 0.0001 | 3.70 | 17.832 | 28 |
| 66 | O 22 | 0.0001 0.0072 0.0187 | 5.89 | 28.436 | 25 |
| 67 | O 23 | 0.0200 −0.0000 −0.0000 | 4.97 | 25.128 | 27 |
| 68 | O 23 | 0.0092 0.0177 0.0001 | 4.97 | 25.600 | 36 |
| 69 | O 23 | 0.0001 0.0072 0.0187 | 3.58 | 17.983 | 20 |
| 70 | O 24 | 0.0200 −0.0000 −0.0000 | 0.95 | 4.940 | 31 |
| 71 | O 24 | 0.0092 0.0177 0.0001 | 3.36 | 16.976 | 28 |
| 72 | O 24 | 0.0001 0.0072 0.0187 | 7.71 | 37.959 | 20 |
| 73 | O 25 | 0.0200 −0.0000 −0.0000 | 0.96 | 3.851 | 21 |
| 74 | O 25 | 0.0092 0.0177 0.0001 | 3.42 | 17.575 | 20 |
| 75 | O 25 | 0.0001 0.0072 0.0187 | 7.62 | 39.891 | 20 |
| 76 | O 26 | 0.0200 −0.0000 −0.0000 | 6.43 | 30.306 | 20 |
| 77 | O 26 | 0.0092 0.0177 0.0001 | 4.65 | 19.967 | 27 |
| 78 | O 26 | 0.0001 0.0072 0.0187 | 3.03 | 11.697 | 20 |
| 79 | O 27 | 0.0200 −0.0000 −0.0000 | 0.58 | 3.330 | 21 |
| 80 | O 27 | 0.0092 0.0177 0.0001 | 4.40 | 23.686 | 24 |
| 81 | O 27 | 0.0001 0.0072 0.0187 | 7.98 | 41.047 | 23 |
| 82 | O 28 | 0.0200 −0.0000 −0.0000 | 2.21 | 11.585 | 23 |
| 83 | O 28 | 0.0092 0.0177 0.0001 | 4.59 | 22.495 | 30 |
| 84 | O 28 | 0.0001 0.0072 0.0187 | 2.11 | 9.847 | 20 |
| 85 | O 29 | 0.0200 −0.0000 −0.0000 | 5.52 | 26.258 | 18 |
| 86 | O 29 | 0.0092 0.0177 0.0001 | 1.80 | 9.938 | 20 |
| 87 | O 29 | 0.0001 0.0072 0.0187 | 2.58 | 14.564 | 20 |
| 88 | O 30 | 0.0200 −0.0000 −0.0000 | 2.10 | 10.567 | 20 |
| 89 | O 30 | 0.0092 0.0177 0.0001 | 1.73 | 7.891 | 20 |
| 90 | O 30 | 0.0001 0.0072 0.0187 | 2.36 | 10.973 | 20 |
| 91 | O 31 | 0.0200 −0.0000 −0.0000 | 2.30 | 11.288 | 20 |
| 92 | O 31 | 0.0092 0.0177 0.0001 | 1.50 | 8.081 | 21 |
| 93 | O 31 | 0.0001 0.0072 0.0187 | 2.17 | 11.109 | 20 |
| 94 | O 32 | 0.0200 −0.0000 −0.0000 | 5.87 | 30.187 | 20 |
| 95 | O 32 | 0.0092 0.0177 0.0001 | 2.12 | 10.298 | 25 |
| 96 | O 32 | 0.0001 0.0072 0.0187 | 3.34 | 16.384 | 19 |
| 97 | O 33 | 0.0200 −0.0000 −0.0000 | 2.34 | 11.675 | 21 |
| 98 | O 33 | 0.0092 0.0177 0.0001 | 4.66 | 23.653 | 31 |
| 99 | O 33 | 0.0001 0.0072 0.0187 | 1.98 | 10.382 | 20 |
| 100 | O 34 | 0.0200 −0.0000 −0.0000 | 0.81 | 3.713 | 21 |
| 101 | O 34 | 0.0092 0.0177 0.0001 | 4.76 | 23.240 | 21 |
| 102 | O 34 | 0.0001 0.0072 0.0187 | 8.10 | 38.949 | 18 |
| 103 | O 35 | 0.0200 −0.0000 −0.0000 | 6.26 | 31.037 | 24 |
| 104 | O 35 | 0.0092 0.0177 0.0001 | 4.08 | 20.250 | 26 |
| 105 | O 35 | 0.0001 0.0072 0.0187 | 2.76 | 13.602 | 21 |
| 106 | O 36 | 0.0200 −0.0000 −0.0000 | 1.25 | 5.684 | 21 |
| 107 | O 36 | 0.0092 0.0177 0.0001 | 3.96 | 19.080 | 20 |
| 108 | O 36 | 0.0001 0.0072 0.0187 | 7.07 | 35.917 | 31 |
| 109 | K 37 | 0.0200 −0.0000 −0.0000 | 0.75 | 3.812 | 20 |
| 110 | K 37 | 0.0092 0.0177 0.0001 | 0.42 | 2.298 | 23 |
| 111 | K 37 | 0.0001 0.0072 0.0187 | 0.60 | 3.086 | 24 |
| 112 | V 38 | 0.0200 −0.0000 −0.0000 | 9.15 | 45.757 | 24 |
| 113 | V 38 | 0.0092 0.0177 0.0001 | 9.28 | 47.573 | 17 |
| 114 | V 38 | 0.0001 0.0072 0.0187 | 9.48 | 47.871 | 18 |
| 115 | V 39 | 0.0200 −0.0000 −0.0000 | 9.20 | 42.642 | 20 |
| 116 | V 39 | 0.0092 0.0177 0.0001 | 9.35 | 45.573 | 20 |
| 117 | V 39 | 0.0001 0.0072 0.0187 | 9.77 | 49.472 | 32 |
| 118 | V 40 | 0.0200 −0.0000 −0.0000 | 9.68 | 50.667 | 20 |
| 119 | V 40 | 0.0092 0.0177 0.0001 | 8.48 | 41.069 | 21 |
| 120 | V 40 | 0.0001 0.0072 0.0187 | 11.01 | 54.519 | 20 |
| 121 | V 41 | 0.0200 −0.0000 −0.0000 | 8.14 | 39.461 | 23 |
| 122 | V 41 | 0.0092 0.0177 0.0001 | 9.19 | 44.863 | 24 |
| 123 | V 41 | 0.0001 0.0072 0.0187 | 11.61 | 58.219 | 20 |
| 124 | V 42 | 0.0200 −0.0000 −0.0000 | 9.00 | 45.536 | 40 |
| 125 | V 42 | 0.0092 0.0177 0.0001 | 9.06 | 44.476 | 24 |
| 126 | V 42 | 0.0001 0.0072 0.0187 | 9.91 | 49.097 | 25 |
| 127 | V 43 | 0.0200 −0.0000 −0.0000 | 8.07 | 39.191 | 27 |
| 128 | V 43 | 0.0092 0.0177 0.0001 | 9.35 | 46.345 | 21 |
| 129 | V 43 | 0.0001 0.0072 0.0187 | 10.62 | 52.907 | 20 |
| 130 | V 44 | 0.0200 −0.0000 −0.0000 | 9.03 | 45.928 | 20 |
| 131 | V 44 | 0.0092 0.0177 0.0001 | 9.18 | 44.467 | 20 |
| 132 | V 44 | 0.0001 0.0072 0.0187 | 10.14 | 50.389 | 20 |
| 133 | V 45 | 0.0200 −0.0000 −0.0000 | 9.18 | 45.752 | 17 |
| 134 | V 45 | 0.0092 0.0177 0.0001 | 9.22 | 46.071 | 21 |
| 135 | V 45 | 0.0001 0.0072 0.0187 | 10.19 | 49.947 | 20 |
| 136 | V 46 | 0.0200 −0.0000 −0.0000 | 9.47 | 50.645 | 20 |
| 137 | V 46 | 0.0092 0.0177 0.0001 | 8.68 | 45.645 | 20 |
| 138 | V 46 | 0.0001 0.0072 0.0187 | 10.08 | 52.068 | 27 |
| 139 | V 47 | 0.0200 −0.0000 −0.0000 | 9.02 | 42.649 | 31 |
| 140 | V 47 | 0.0092 0.0177 0.0001 | 9.45 | 45.795 | 20 |
| 141 | V 47 | 0.0001 0.0072 0.0187 | 10.26 | 50.768 | 20 |
| 142 | V 48 | 0.0200 −0.0000 −0.0000 | 8.58 | 45.034 | 40 |
| 143 | V 48 | 0.0092 0.0177 0.0001 | 8.92 | 43.782 | 20 |
| 144 | V 48 | 0.0001 0.0072 0.0187 | 10.64 | 52.449 | 20 |
| 145 | V 49 | 0.0200 −0.0000 −0.0000 | 8.45 | 41.764 | 25 |
| 146 | V 49 | 0.0092 0.0177 0.0001 | 9.19 | 45.460 | 19 |
| 147 | V 49 | 0.0001 0.0072 0.0187 | 10.34 | 52.555 | 20 |
| 148 | Ag 50 | 0.0200 −0.0000 −0.0000 | 1.08 | 6.008 | 20 |
| 149 | Ag 50 | 0.0092 0.0177 0.0001 | 0.68 | 4.347 | 25 |
| 150 | Ag 50 | 0.0001 0.0072 0.0187 | 0.98 | 5.459 | 19 |
| 151 | Ag 51 | 0.0200 −0.0000 −0.0000 | 0.58 | 2.731 | 24 |
| 152 | Ag 51 | 0.0092 0.0177 0.0001 | 0.20 | 1.700 | 20 |
| 153 | Ag 51 | 0.0001 0.0072 0.0187 | 0.36 | 2.394 | 28 |
| 154 | Au 52 | 0.0200 −0.0000 −0.0000 | 0.78 | 3.647 | 20 |
| 155 | Au 52 | 0.0092 0.0177 0.0001 | 3.39 | 16.840 | 21 |
| 156 | Au 52 | 0.0001 0.0072 0.0187 | 5.39 | 27.124 | 20 |
| 157 | Au 53 | 0.0200 −0.0000 −0.0000 | 1.06 | 4.743 | 20 |
| 158 | Au 53 | 0.0092 0.0177 0.0001 | 2.80 | 13.892 | 20 |
| 159 | Au 53 | 0.0001 0.0072 0.0187 | 4.66 | 23.235 | 20 |
| 160 | Au 54 | 0.0200 −0.0000 −0.0000 | 0.76 | 3.701 | 20 |
| 161 | Au 54 | 0.0092 0.0177 0.0001 | 2.73 | 13.908 | 20 |
| 162 | Au 54 | 0.0001 0.0072 0.0187 | 4.91 | 24.590 | 24 |
| 163 | Au 55 | 0.0200 −0.0000 −0.0000 | 0.88 | 4.661 | 40 |
| 164 | Au 55 | 0.0092 0.0177 0.0001 | 2.77 | 13.506 | 31 |
| 165 | Au 55 | 0.0001 0.0072 0.0187 | 4.57 | 22.660 | 18 |
| 166 | Au 56 | 0.0200 −0.0000 −0.0000 | 0.97 | 4.935 | 20 |
| 167 | Au 56 | 0.0092 0.0177 0.0001 | 2.76 | 13.530 | 20 |
| 168 | Au 56 | 0.0001 0.0072 0.0187 | 4.64 | 22.788 | 20 |
| 169 | Au 57 | 0.0200 −0.0000 −0.0000 | 0.64 | 3.622 | 21 |
| 170 | Au 57 | 0.0092 0.0177 0.0001 | 2.88 | 14.505 | 20 |
| 171 | Au 57 | 0.0001 0.0072 0.0187 | 4.66 | 23.740 | 25 |
| 172 | Au 58 | 0.0200 −0.0000 −0.0000 | 0.77 | 4.581 | 23 |
| 173 | Au 58 | 0.0092 0.0177 0.0001 | 2.58 | 13.512 | 32 |
| 174 | Au 58 | 0.0001 0.0072 0.0187 | 4.43 | 22.152 | 20 |
| 175 | Au 59 | 0.0200 −0.0000 −0.0000 | 0.97 | 4.283 | 31 |
| 176 | Au 59 | 0.0092 0.0177 0.0001 | 2.91 | 13.995 | 24 |
| 177 | Au 59 | 0.0001 0.0072 0.0187 | 4.37 | 22.664 | 19 |
| 178 | Au 60 | 0.0200 −0.0000 −0.0000 | 0.70 | 3.489 | 31 |
| 179 | Au 60 | 0.0092 0.0177 0.0001 | 2.97 | 15.114 | 24 |
| 180 | Au 60 | 0.0001 0.0072 0.0187 | 5.28 | 26.225 | 26 |
| 181 | O 1 | −0.0200 0.0000 0.0000 | 0.80 | 4.018 | 21 |
| 182 | O 1 | −0.0092 −0.0177 −0.0001 | 4.29 | 21.200 | 20 |
| 183 | O 1 | −0.0001 −0.0072 −0.0187 | 7.50 | 36.941 | 20 |
| 184 | O 2 | −0.0200 0.0000 0.0000 | 5.40 | 27.227 | 20 |
| 185 | O 2 | −0.0092 −0.0177 −0.0001 | 4.45 | 22.929 | 20 |
| 186 | O 2 | −0.0001 −0.0072 −0.0187 | 2.94 | 15.273 | 20 |
| 187 | O 3 | −0.0200 0.0000 0.0000 | 1.20 | 5.485 | 20 |
| 188 | O 3 | −0.0092 −0.0177 −0.0001 | 4.32 | 20.830 | 27 |
| 189 | O 3 | −0.0001 −0.0072 −0.0187 | 7.08 | 34.564 | 29 |
| 190 | O 4 | −0.0200 0.0000 0.0000 | 2.29 | 11.085 | 31 |
| 191 | O 4 | −0.0092 −0.0177 −0.0001 | 4.28 | 22.522 | 30 |
| 192 | O 4 | −0.0001 −0.0072 −0.0187 | 2.23 | 11.782 | 21 |
| 193 | O 5 | −0.0200 0.0000 0.0000 | 6.38 | 32.488 | 20 |
| 194 | O 5 | −0.0092 −0.0177 −0.0001 | 0.71 | 3.103 | 21 |
| 195 | O 5 | −0.0001 −0.0072 −0.0187 | 2.28 | 10.861 | 20 |
| 196 | O 6 | −0.0200 0.0000 0.0000 | 2.37 | 11.770 | 20 |
| 197 | O 6 | −0.0092 −0.0177 −0.0001 | 1.23 | 6.636 | 20 |
| 198 | O 6 | −0.0001 −0.0072 −0.0187 | 2.43 | 12.907 | 20 |
| 199 | O 7 | −0.0200 0.0000 0.0000 | 2.13 | 10.559 | 26 |
| 200 | O 7 | −0.0092 −0.0177 −0.0001 | 1.81 | 7.975 | 21 |
| 201 | O 7 | −0.0001 −0.0072 −0.0187 | 2.30 | 11.029 | 24 |
| 202 | O 8 | −0.0200 0.0000 0.0000 | 5.64 | 26.200 | 20 |
| 203 | O 8 | −0.0092 −0.0177 −0.0001 | 2.06 | 10.168 | 20 |
| 204 | O 8 | −0.0001 −0.0072 −0.0187 | 2.60 | 14.365 | 27 |
| 205 | O 9 | −0.0200 0.0000 0.0000 | 2.08 | 11.048 | 25 |
| 206 | O 9 | −0.0092 −0.0177 −0.0001 | 3.94 | 18.836 | 23 |
| 207 | O 9 | −0.0001 −0.0072 −0.0187 | 2.51 | 12.186 | 26 |
| 208 | O 10 | −0.0200 0.0000 0.0000 | 0.59 | 3.645 | 30 |
| 209 | O 10 | −0.0092 −0.0177 −0.0001 | 4.82 | 23.870 | 28 |
| 210 | O 10 | −0.0001 −0.0072 −0.0187 | 8.19 | 41.615 | 20 |
| 211 | O 11 | −0.0200 0.0000 0.0000 | 5.39 | 25.766 | 20 |
| 212 | O 11 | −0.0092 −0.0177 −0.0001 | 3.69 | 17.618 | 20 |
| 213 | O 11 | −0.0001 −0.0072 −0.0187 | 3.18 | 15.938 | 21 |
| 214 | O 12 | −0.0200 0.0000 0.0000 | 0.77 | 3.562 | 21 |
| 215 | O 12 | −0.0092 −0.0177 −0.0001 | 4.36 | 22.346 | 24 |
| 216 | O 12 | −0.0001 −0.0072 −0.0187 | 7.92 | 40.659 | 29 |
| 217 | O 13 | −0.0200 0.0000 0.0000 | 1.09 | 5.292 | 20 |
| 218 | O 13 | −0.0092 −0.0177 −0.0001 | 3.13 | 14.921 | 20 |
| 219 | O 13 | −0.0001 −0.0072 −0.0187 | 6.12 | 29.952 | 29 |
| 220 | O 14 | −0.0200 0.0000 0.0000 | 5.68 | 28.467 | 21 |
| 221 | O 14 | −0.0092 −0.0177 −0.0001 | 3.75 | 18.445 | 27 |
| 222 | O 14 | −0.0001 −0.0072 −0.0187 | 3.17 | 15.525 | 21 |
| 223 | O 15 | −0.0200 0.0000 0.0000 | 1.08 | 3.662 | 20 |
| 224 | O 15 | −0.0092 −0.0177 −0.0001 | 5.09 | 22.677 | 19 |
| 225 | O 15 | −0.0001 −0.0072 −0.0187 | 8.89 | 42.319 | 20 |
| 226 | O 16 | −0.0200 0.0000 0.0000 | 2.21 | 11.026 | 28 |
| 227 | O 16 | −0.0092 −0.0177 −0.0001 | 4.70 | 23.853 | 23 |
| 228 | O 16 | −0.0001 −0.0072 −0.0187 | 2.28 | 11.205 | 28 |
| 229 | O 17 | −0.0200 0.0000 0.0000 | 5.66 | 28.591 | 40 |
| 230 | O 17 | −0.0092 −0.0177 −0.0001 | 1.98 | 9.394 | 21 |
| 231 | O 17 | −0.0001 −0.0072 −0.0187 | 3.15 | 15.703 | 20 |
| 232 | O 18 | −0.0200 0.0000 0.0000 | 2.13 | 11.512 | 21 |
| 233 | O 18 | −0.0092 −0.0177 −0.0001 | 1.40 | 7.564 | 20 |
| 234 | O 18 | −0.0001 −0.0072 −0.0187 | 2.14 | 11.727 | 20 |
| 235 | O 19 | −0.0200 0.0000 0.0000 | 2.62 | 12.659 | 20 |
| 236 | O 19 | −0.0092 −0.0177 −0.0001 | 1.18 | 5.834 | 20 |
| 237 | O 19 | −0.0001 −0.0072 −0.0187 | 2.14 | 11.177 | 20 |
| 238 | O 20 | −0.0200 0.0000 0.0000 | 5.50 | 26.936 | 28 |
| 239 | O 20 | −0.0092 −0.0177 −0.0001 | 2.17 | 10.728 | 20 |
| 240 | O 20 | −0.0001 −0.0072 −0.0187 | 2.68 | 13.484 | 40 |
| 241 | O 21 | −0.0200 0.0000 0.0000 | 2.32 | 11.224 | 20 |
| 242 | O 21 | −0.0092 −0.0177 −0.0001 | 4.77 | 23.487 | 20 |
| 243 | O 21 | −0.0001 −0.0072 −0.0187 | 2.23 | 10.568 | 38 |
| 244 | O 22 | −0.0200 0.0000 0.0000 | 0.78 | 5.324 | 20 |
| 245 | O 22 | −0.0092 −0.0177 −0.0001 | 3.58 | 18.549 | 20 |
| 246 | O 22 | −0.0001 −0.0072 −0.0187 | 6.00 | 31.035 | 20 |
| 247 | O 23 | −0.0200 0.0000 0.0000 | 4.71 | 23.260 | 24 |
| 248 | O 23 | −0.0092 −0.0177 −0.0001 | 5.03 | 24.531 | 25 |
| 249 | O 23 | −0.0001 −0.0072 −0.0187 | 3.76 | 19.058 | 28 |
| 250 | O 24 | −0.0200 0.0000 0.0000 | 1.04 | 4.972 | 21 |
| 251 | O 24 | −0.0092 −0.0177 −0.0001 | 3.53 | 17.436 | 20 |
| 252 | O 24 | −0.0001 −0.0072 −0.0187 | 8.22 | 41.670 | 20 |
| 253 | O 25 | −0.0200 0.0000 0.0000 | 0.56 | 3.717 | 18 |
| 254 | O 25 | −0.0092 −0.0177 −0.0001 | 3.64 | 17.697 | 20 |
| 255 | O 25 | −0.0001 −0.0072 −0.0187 | 8.03 | 38.389 | 18 |
| 256 | O 26 | −0.0200 0.0000 0.0000 | 6.19 | 32.863 | 20 |
| 257 | O 26 | −0.0092 −0.0177 −0.0001 | 3.47 | 20.613 | 20 |
| 258 | O 26 | −0.0001 −0.0072 −0.0187 | 1.66 | 11.701 | 20 |
| 259 | O 27 | −0.0200 0.0000 0.0000 | 0.77 | 3.401 | 21 |
| 260 | O 27 | −0.0092 −0.0177 −0.0001 | 4.97 | 23.158 | 20 |
| 261 | O 27 | −0.0001 −0.0072 −0.0187 | 8.13 | 39.554 | 20 |
| 262 | O 28 | −0.0200 0.0000 0.0000 | 2.36 | 11.487 | 20 |
| 263 | O 28 | −0.0092 −0.0177 −0.0001 | 4.69 | 24.003 | 18 |
| 264 | O 28 | −0.0001 −0.0072 −0.0187 | 1.83 | 10.005 | 28 |
| 265 | O 29 | −0.0200 0.0000 0.0000 | 5.47 | 28.661 | 24 |
| 266 | O 29 | −0.0092 −0.0177 −0.0001 | 2.20 | 10.033 | 20 |
| 267 | O 29 | −0.0001 −0.0072 −0.0187 | 3.43 | 15.481 | 28 |
| 268 | O 30 | −0.0200 0.0000 0.0000 | 2.13 | 10.571 | 20 |
| 269 | O 30 | −0.0092 −0.0177 −0.0001 | 1.44 | 7.940 | 20 |
| 270 | O 30 | −0.0001 −0.0072 −0.0187 | 2.10 | 11.318 | 20 |
| 271 | O 31 | −0.0200 0.0000 0.0000 | 2.23 | 11.366 | 20 |
| 272 | O 31 | −0.0092 −0.0177 −0.0001 | 1.72 | 8.019 | 20 |
| 273 | O 31 | −0.0001 −0.0072 −0.0187 | 2.20 | 10.747 | 21 |
| 274 | O 32 | −0.0200 0.0000 0.0000 | 5.69 | 27.661 | 20 |
| 275 | O 32 | −0.0092 −0.0177 −0.0001 | 1.99 | 10.283 | 20 |
| 276 | O 32 | −0.0001 −0.0072 −0.0187 | 2.99 | 15.236 | 20 |
| 277 | O 33 | −0.0200 0.0000 0.0000 | 2.33 | 11.655 | 20 |
| 278 | O 33 | −0.0092 −0.0177 −0.0001 | 4.50 | 22.166 | 20 |
| 279 | O 33 | −0.0001 −0.0072 −0.0187 | 2.12 | 10.157 | 25 |
| 280 | O 34 | −0.0200 0.0000 0.0000 | 0.66 | 3.628 | 21 |
| 281 | O 34 | −0.0092 −0.0177 −0.0001 | 4.64 | 23.729 | 20 |
| 282 | O 34 | −0.0001 −0.0072 −0.0187 | 7.78 | 40.504 | 20 |
| 283 | O 35 | −0.0200 0.0000 0.0000 | 5.59 | 28.359 | 20 |
| 284 | O 35 | −0.0092 −0.0177 −0.0001 | 3.95 | 19.915 | 20 |
| 285 | O 35 | −0.0001 −0.0072 −0.0187 | 2.89 | 14.675 | 20 |
| 286 | O 36 | −0.0200 0.0000 0.0000 | 1.05 | 5.826 | 20 |
| 287 | O 36 | −0.0092 −0.0177 −0.0001 | 3.60 | 18.725 | 20 |
| 288 | O 36 | −0.0001 −0.0072 −0.0187 | 7.44 | 36.636 | 20 |
| 289 | K 37 | −0.0200 0.0000 0.0000 | 0.76 | 3.712 | 20 |
| 290 | K 37 | −0.0092 −0.0177 −0.0001 | 0.46 | 2.257 | 32 |
| 291 | K 37 | −0.0001 −0.0072 −0.0187 | 0.64 | 3.106 | 20 |
| 292 | V 38 | −0.0200 0.0000 0.0000 | 8.72 | 43.454 | 20 |
| 293 | V 38 | −0.0092 −0.0177 −0.0001 | 9.65 | 47.059 | 29 |
| 294 | V 38 | −0.0001 −0.0072 −0.0187 | 10.06 | 49.756 | 31 |
| 295 | V 39 | −0.0200 0.0000 0.0000 | 8.34 | 45.266 | 25 |
| 296 | V 39 | −0.0092 −0.0177 −0.0001 | 8.66 | 44.564 | 24 |
| 297 | V 39 | −0.0001 −0.0072 −0.0187 | 10.53 | 52.116 | 20 |
| 298 | V 40 | −0.0200 0.0000 0.0000 | 10.11 | 48.431 | 28 |
| 299 | V 40 | −0.0092 −0.0177 −0.0001 | 8.14 | 41.966 | 20 |
| 300 | V 40 | −0.0001 −0.0072 −0.0187 | 10.29 | 51.990 | 20 |
| 301 | V 41 | −0.0200 0.0000 0.0000 | 8.18 | 42.301 | 20 |
| 302 | V 41 | −0.0092 −0.0177 −0.0001 | 8.71 | 44.694 | 20 |
| 303 | V 41 | −0.0001 −0.0072 −0.0187 | 10.92 | 54.485 | 25 |
| 304 | V 42 | −0.0200 0.0000 0.0000 | 8.53 | 43.067 | 43 |
| 305 | V 42 | −0.0092 −0.0177 −0.0001 | 8.77 | 44.684 | 34 |
| 306 | V 42 | −0.0001 −0.0072 −0.0187 | 10.32 | 52.042 | 20 |
| 307 | V 43 | −0.0200 0.0000 0.0000 | 8.23 | 42.333 | 40 |
| 308 | V 43 | −0.0092 −0.0177 −0.0001 | 8.98 | 45.317 | 20 |
| 309 | V 43 | −0.0001 −0.0072 −0.0187 | 11.11 | 55.741 | 20 |
| 310 | V 44 | −0.0200 0.0000 0.0000 | 8.78 | 43.189 | 29 |
| 311 | V 44 | −0.0092 −0.0177 −0.0001 | 8.87 | 45.774 | 28 |
| 312 | V 44 | −0.0001 −0.0072 −0.0187 | 9.51 | 47.917 | 25 |
| 313 | V 45 | −0.0200 0.0000 0.0000 | 9.43 | 47.330 | 20 |
| 314 | V 45 | −0.0092 −0.0177 −0.0001 | 9.39 | 46.944 | 20 |
| 315 | V 45 | −0.0001 −0.0072 −0.0187 | 9.48 | 48.315 | 20 |
| 316 | V 46 | −0.0200 0.0000 0.0000 | 10.27 | 48.040 | 31 |
| 317 | V 46 | −0.0092 −0.0177 −0.0001 | 9.50 | 45.226 | 24 |
| 318 | V 46 | −0.0001 −0.0072 −0.0187 | 11.23 | 54.534 | 32 |
| 319 | V 47 | −0.0200 0.0000 0.0000 | 8.58 | 45.391 | 20 |
| 320 | V 47 | −0.0092 −0.0177 −0.0001 | 8.59 | 44.439 | 21 |
| 321 | V 47 | −0.0001 −0.0072 −0.0187 | 10.64 | 53.729 | 23 |
| 322 | V 48 | −0.0200 0.0000 0.0000 | 8.95 | 42.526 | 40 |
| 323 | V 48 | −0.0092 −0.0177 −0.0001 | 8.82 | 44.895 | 20 |
| 324 | V 48 | −0.0001 −0.0072 −0.0187 | 9.79 | 49.645 | 20 |
| 325 | V 49 | −0.0200 0.0000 0.0000 | 8.81 | 44.845 | 31 |
| 326 | V 49 | −0.0092 −0.0177 −0.0001 | 9.04 | 45.591 | 19 |
| 327 | V 49 | −0.0001 −0.0072 −0.0187 | 10.21 | 50.197 | 20 |
| 328 | Ag 50 | −0.0200 0.0000 0.0000 | 1.35 | 6.029 | 27 |
| 329 | Ag 50 | −0.0092 −0.0177 −0.0001 | 1.09 | 4.553 | 21 |
| 330 | Ag 50 | −0.0001 −0.0072 −0.0187 | 1.25 | 5.595 | 21 |
| 331 | Ag 51 | −0.0200 0.0000 0.0000 | 0.57 | 3.053 | 25 |
| 332 | Ag 51 | −0.0092 −0.0177 −0.0001 | 0.50 | 1.836 | 29 |
| 333 | Ag 51 | −0.0001 −0.0072 −0.0187 | 0.59 | 2.415 | 24 |
| 334 | Au 52 | −0.0200 0.0000 0.0000 | 0.64 | 3.522 | 24 |
| 335 | Au 52 | −0.0092 −0.0177 −0.0001 | 3.39 | 17.043 | 29 |
| 336 | Au 52 | −0.0001 −0.0072 −0.0187 | 5.44 | 27.030 | 21 |
| 337 | Au 53 | −0.0200 0.0000 0.0000 | 0.83 | 4.718 | 20 |
| 338 | Au 53 | −0.0092 −0.0177 −0.0001 | 2.74 | 13.856 | 20 |
| 339 | Au 53 | −0.0001 −0.0072 −0.0187 | 4.62 | 23.175 | 25 |
| 340 | Au 54 | −0.0200 0.0000 0.0000 | 0.67 | 3.467 | 20 |
| 341 | Au 54 | −0.0092 −0.0177 −0.0001 | 2.83 | 13.873 | 20 |
| 342 | Au 54 | −0.0001 −0.0072 −0.0187 | 4.93 | 24.569 | 20 |
| 343 | Au 55 | −0.0200 0.0000 0.0000 | 0.98 | 4.611 | 51 |
| 344 | Au 55 | −0.0092 −0.0177 −0.0001 | 2.64 | 13.557 | 29 |
| 345 | Au 55 | −0.0001 −0.0072 −0.0187 | 4.52 | 22.697 | 24 |
| 346 | Au 56 | −0.0200 0.0000 0.0000 | 0.98 | 4.830 | 27 |
| 347 | Au 56 | −0.0092 −0.0177 −0.0001 | 2.61 | 13.335 | 20 |
| 348 | Au 56 | −0.0001 −0.0072 −0.0187 | 4.46 | 22.755 | 21 |
| 349 | Au 57 | −0.0200 0.0000 0.0000 | 0.83 | 3.682 | 24 |
| 350 | Au 57 | −0.0092 −0.0177 −0.0001 | 2.93 | 14.530 | 32 |
| 351 | Au 57 | −0.0001 −0.0072 −0.0187 | 4.85 | 23.816 | 20 |
| 352 | Au 58 | −0.0200 0.0000 0.0000 | 0.93 | 4.442 | 25 |
| 353 | Au 58 | −0.0092 −0.0177 −0.0001 | 2.83 | 13.607 | 25 |
| 354 | Au 58 | −0.0001 −0.0072 −0.0187 | 4.46 | 22.334 | 26 |
| 355 | Au 59 | −0.0200 0.0000 0.0000 | 0.68 | 4.047 | 21 |
| 356 | Au 59 | −0.0092 −0.0177 −0.0001 | 2.64 | 13.820 | 20 |
| 357 | Au 59 | −0.0001 −0.0072 −0.0187 | 4.71 | 22.824 | 28 |
| 358 | Au 60 | −0.0200 0.0000 0.0000 | 0.73 | 3.621 | 20 |
| 359 | Au 60 | −0.0092 −0.0177 −0.0001 | 3.07 | 15.066 | 20 |
| 360 | Au 60 | −0.0001 −0.0072 −0.0187 | 5.22 | 26.279 | 20 |

## The run that the report quotes

```
DAV:  14    -0.996465983936E+03    0.34134E-03   -0.12672E-03 10248   0.233E-01    0.298E-01
DAV:  15    -0.996465950336E+03    0.33600E-04   -0.54645E-04 11016   0.146E-01    0.218E-01
DAV:  16    -0.996465937763E+03    0.12573E-04   -0.13625E-04 10112   0.718E-02    0.191E-01
DAV:  17    -0.996465932631E+03    0.51314E-05   -0.45584E-05  8512   0.404E-02    0.159E-01
DAV:  18    -0.996465935260E+03   -0.26289E-05   -0.38683E-05  9392   0.386E-02    0.904E-02
DAV:  19    -0.996465939216E+03   -0.39561E-05   -0.39938E-05  9616   0.416E-02    0.189E-02
DAV:  20    -0.996465940696E+03   -0.14797E-05   -0.11595E-05  7008   0.303E-02
   1 F= -.99646594E+03 E0= -.99646594E+03  d E =-.512152E-70
```

```
  FREE ENERGIE OF THE ION-ELECTRON SYSTEM (eV)
  ---------------------------------------------------
  free  energy   TOTEN  =      -996.46594070 eV

  energy  without entropy=     -996.46594070  energy(sigma->0) =     -996.46594070
 POSITION                                       TOTAL-FORCE (eV/Angst)
 -----------------------------------------------------------------------------------
      1.15245      1.28405      1.47171         0.000023     -0.000502     -0.000081
      2.40971      3.18133      2.84903        -0.000848     -0.008516     -0.008049
      8.03974      7.87330     11.46672         0.004108     -0.004124     -0.006864
      8.77422      2.08094      3.94017         0.006817     -0.009252     -0.007501
      6.65165      9.88954      9.54399        -0.000948      0.003940      0.002257
      8.74427      3.81615      1.64095        -0.003964     -0.001573     -0.012258
      4.39430     11.22119      8.63839         0.001737      0.037769      0.049973
     10.68124      9.49417      5.03301         0.018557     -0.007484     -0.016409
      4.23472      9.12062     10.59937        -0.002368      0.007043     -0.000994
      5.50988     11.66999     11.21207        -0.008800      0.014418     -0.006657
      6.35969      4.02713      7.76998         0.134360      0.062566      0.090538
      3.43628      5.04421      0.78511         0.002855     -0.007319     -0.008591
      9.78700     10.08072      9.41255        -0.000251      0.012027      0.008552
     11.24808     11.59900     11.06570         0.021489      0.012272     -0.006560
      3.40486      3.78635      7.48584         0.016773      0.030698      0.025381
      8.79867     10.55946     11.95767         0.003415      0.001410     -0.000438
      2.48118      6.02151      5.69760         0.018864     -0.000602     -0.006343
      4.42492      4.33574     10.04140        -0.006355     -0.001784     -0.004529
      8.82608      7.01136      4.64584        -0.009199      0.012806     -0.024590
      6.34613      4.60350      0.41609         0.004113     -0.000168     -0.006093
      8.79839      5.06586      6.71899        -0.053048     -0.011357      0.186254
      9.80244      7.65282      7.25845        -0.012062      0.016760      0.009854
      6.44857      7.46802      3.23728        -0.005401      0.004198     -0.002156
      7.92880      5.45726      9.35116        -0.040836      0.552670      0.644073
      5.47695      5.90329      5.53075        -0.011465      0.016032      0.015887
      6.63820      7.51873      7.34190        -0.007765     -0.029526     -0.015431
     12.18288      7.88411      3.52078         0.004956      0.013766     -0.000962
      4.26029      6.45044      8.11080        -0.000844     -0.008867      0.003189
      6.82412      1.37391      1.27758        -0.005231      0.014458      0.010839
      4.34757      8.50921      6.11009         0.004612     -0.012739     -0.001107
      4.37866      2.40734      0.24400        -0.003569      0.009000     -0.005991
      1.91532      5.28678      9.10098        -0.024851     -0.005036      0.003983
      8.77321      8.81181      2.37653         0.004800      0.006771     -0.003004
      5.39981      3.00485      2.84253        -0.003709     -0.006441     -0.017512
     10.69992      8.19503     11.86409        -0.010572      0.001611     -0.002314
      7.37431      9.40142      4.77783        -0.006501     -0.006382      0.009092
      5.99249      6.96809     10.19765        -0.012946      0.014324      0.006566
      0.88250      2.57158      2.46598        -0.000556      0.013515      0.014886
     12.27806      9.08056      4.64354        -0.036681      0.003738      0.016494
      5.23413     10.53685     10.03623         0.023870     -0.037086     -0.002048
      7.98793      4.39355      8.17816         0.000760     -0.603547     -1.020318
      9.66567     11.22280     10.58948        -0.019570     -0.021063     -0.004852
      7.98368      4.26453      0.07722        -0.008451     -0.000216      0.016413
      9.67033      6.46763      6.11707        -0.042190     -0.080749      0.027637
      7.86513      8.18265      3.76671         0.010535     -0.009168      0.000930
      5.21412      7.05039      6.69860         0.022681      0.005919      0.001938
      3.50499      4.93271      8.65909        -0.003740     -0.018073     -0.021642
      5.25421      1.83363      1.69759         0.011446     -0.018090      0.003193
      3.53870      8.62009     12.16367         0.003069     -0.003143      0.012911
      8.18096      8.98034      8.16416         0.008549      0.011327     -0.001213
     11.48621      8.81241      8.40688        -0.003183      0.009932     -0.002457
      3.26446      2.44605      6.06330        -0.002458      0.000821      0.000255
      6.30861      2.58229      6.37506         0.007415      0.016042      0.015449
      3.44886      6.46038      2.16317        -0.000847      0.004367      0.002401
      2.45872      4.61449      4.25298         0.002978     -0.003992      0.004021
      6.37503      6.03990      1.83688        -0.000131     -0.003293     -0.000195
      5.43978      4.45626      4.18722         0.005717     -0.001490      0.008581
     11.29524     13.02862     12.47362         0.000667      0.006923      0.007384
      1.87593      6.72158     10.50063         0.002545      0.000889      0.015618
      5.46435      8.27969      0.10633         0.001627      0.003570      0.002612
 -----------------------------------------------------------------------------------
    total drift:                               -0.000063     -0.001816     -0.004750
```

## Frequencies at the wave vectors that the supercell holds, in THz

Further known sources of error: the phonons' missing dipole–dipole term.
